# A search for hops corrected by DFT for F1-1: Li4MgN2O8

Its self-consistent runs
| Program | Functional | Cutoff (eV) | Cell | Å³/atom | k-points | Energy (eV) | Pressure (GPa) | Largest force (eV/Å) |
| --- | --- | --- | --- | --- | --- | --- | --- | --- |
| VASP | r2scan+rvv10 (charge -2) | 600 | Li32Mg7N16O64 | 9.534 | 1 | −833.45750 | 2.015 | 1.0990 |
| VASP | r2scan+rvv10 (charge -2) | 600 | Li32Mg7N16O64 | 9.534 | 1 | −834.41831 | 2.141 | 0.4512 |
| VASP | r2scan+rvv10 (charge -2) | 600 | Li32Mg7N16O64 | 9.534 | 1 | −834.54187 | 2.455 | 0.4556 |
| VASP | r2scan+rvv10 (charge -2) | 600 | Li32Mg7N16O64 | 9.534 | 1 | −834.59141 | 2.664 | 0.2966 |
| VASP | r2scan+rvv10 (charge -2) | 600 | Li32Mg7N16O64 | 9.534 | 1 | −834.60969 | 2.617 | 0.1504 |
| VASP | r2scan+rvv10 (charge -2) | 600 | Li32Mg7N16O64 | 9.534 | 1 | −833.52476 | 2.013 | 1.1798 |
| VASP | r2scan+rvv10 (charge -2) | 600 | Li32Mg7N16O64 | 9.534 | 1 | −834.36978 | 2.138 | 0.4616 |
| VASP | r2scan+rvv10 (charge -2) | 600 | Li32Mg7N16O64 | 9.534 | 1 | −834.45016 | 2.529 | 0.6889 |
| VASP | r2scan+rvv10 (charge -2) | 600 | Li32Mg7N16O64 | 9.534 | 1 | −834.52271 | 2.607 | 0.4910 |
| VASP | r2scan+rvv10 (charge -2) | 600 | Li32Mg7N16O64 | 9.534 | 1 | −834.58737 | 2.584 | 0.3928 |
| VASP | r2scan+rvv10 (charge -2) | 600 | Li32Mg7N16O64 | 9.534 | 1 | −834.60332 | 2.594 | 0.1873 |
| VASP | r2scan+rvv10 (charge -2) | 600 | Li32Mg7N16O64 | 9.534 | 1 | −832.21923 | 2.109 | 0.9776 |
| VASP | r2scan+rvv10 (charge -2) | 600 | Li32Mg7N16O64 | 9.534 | 1 | −833.02123 | 2.218 | 0.4378 |
| VASP | r2scan+rvv10 (charge -2) | 600 | Li32Mg7N16O64 | 9.534 | 1 | −832.97449 | 2.502 | 1.0850 |
| VASP | r2scan+rvv10 (charge -2) | 600 | Li32Mg7N16O64 | 9.534 | 1 | −833.12099 | 2.566 | 0.4827 |
| VASP | r2scan+rvv10 (charge -2) | 600 | Li32Mg7N16O64 | 9.534 | 1 | −833.17533 | 2.595 | 0.6182 |
| VASP | r2scan+rvv10 (charge -2) | 600 | Li32Mg7N16O64 | 9.534 | 1 | −833.22435 | 2.523 | 0.1092 |
| VASP | r2scan+rvv10 (charge -2) | 600 | Li32Mg7N16O64 | 9.534 | 1 | −833.25885 | 2.492 | 0.3792 |
| VASP | r2scan+rvv10 (charge -2) | 600 | Li32Mg7N16O64 | 9.534 | 1 | −832.40079 | 2.019 | 0.9458 |
| VASP | r2scan+rvv10 (charge -2) | 600 | Li32Mg7N16O64 | 9.534 | 1 | −833.09301 | 2.095 | 0.5633 |
| VASP | r2scan+rvv10 (charge -2) | 600 | Li32Mg7N16O64 | 9.534 | 1 | −833.03835 | 2.442 | 0.9595 |
| VASP | r2scan+rvv10 (charge -2) | 600 | Li32Mg7N16O64 | 9.534 | 1 | −833.21989 | 2.457 | 0.3856 |
| VASP | r2scan+rvv10 (charge -2) | 600 | Li32Mg7N16O64 | 9.534 | 1 | −833.11524 | 2.461 | 1.0120 |
| VASP | r2scan+rvv10 (charge -2) | 600 | Li32Mg7N16O64 | 9.534 | 1 | −833.28810 | 2.439 | 0.2264 |
| VASP | r2scan+rvv10 (charge -2) | 600 | Li32Mg7N16O64 | 9.534 | 1 | −833.27923 | 2.492 | 0.2358 |
| VASP | r2scan+rvv10 (charge -2) | 600 | Li32Mg7N16O64 | 9.534 | 1 | −833.29994 | 2.461 | 0.0657 |
| VASP | r2scan+rvv10 (charge -2) | 600 | Li32Mg7N16O64 | 9.534 | 1 | −833.34056 | 2.449 | 0.4271 |
| VASP | r2scan+rvv10 (charge -2) | 600 | Li32Mg7N16O64 | 9.534 | 1 | −832.50996 | 2.059 | 0.9946 |
| VASP | r2scan+rvv10 (charge -2) | 600 | Li32Mg7N16O64 | 9.534 | 1 | −833.26863 | 2.177 | 0.3919 |
| VASP | r2scan+rvv10 (charge -2) | 600 | Li32Mg7N16O64 | 9.534 | 1 | −833.25806 | 2.352 | 0.6610 |
| VASP | r2scan+rvv10 (charge -2) | 600 | Li32Mg7N16O64 | 9.534 | 1 | −833.35921 | 2.405 | 0.4238 |
| VASP | r2scan+rvv10 (charge -2) | 600 | Li32Mg7N16O64 | 9.534 | 1 | −833.40131 | 2.444 | 0.3538 |
| VASP | r2scan+rvv10 (charge -2) | 600 | Li32Mg7N16O64 | 9.534 | 1 | −833.42491 | 2.400 | 0.1034 |
| VASP | r2scan+rvv10 (charge -2) | 600 | Li32Mg7N16O64 | 9.534 | 1 | −833.46305 | 2.383 | 0.3935 |
